# Phonons of Na2In in DFT: Na3Li3In3Ga3Cu4C4

Calculated with VASP (r²SCAN+rVV10) and phonopy.

## The displacements

| Run | Atom | Displacement (Å) | Energy above the undisplaced cell (meV) | Restoring force over displacement (eV/Å²) | Electronic steps |
| --- | --- | --- | --- | --- | --- |
| 1 | Na 1 | 0.0108 −0.0169 0.0000 | 0.43 | 1.286 | 15 |
| 2 | Na 1 | 0.0000 0.0000 0.0200 | 0.12 | 1.017 | 13 |
| 3 | Na 3 | 0.0108 −0.0169 0.0000 | 0.39 | 1.927 | 18 |
| 4 | Na 3 | 0.0000 0.0000 0.0200 | 0.28 | 1.501 | 15 |
| 5 | Na 5 | 0.0108 −0.0169 0.0000 | 0.31 | 1.058 | 14 |
| 6 | Na 5 | 0.0108 0.0169 0.0000 | 0.17 | 0.893 | 18 |
| 7 | Na 5 | 0.0000 0.0000 0.0200 | 0.05 | 1.065 | 17 |
| 8 | Na 9 | 0.0108 −0.0169 0.0000 | −0.15 | 1.232 | 13 |
| 9 | Na 9 | 0.0108 0.0169 0.0000 | 0.70 | 2.194 | 15 |
| 10 | Na 9 | 0.0000 0.0000 0.0200 | 0.57 | 1.842 | 15 |
| 11 | Na 13 | 0.0108 −0.0169 0.0000 | 0.58 | 0.820 | 16 |
| 12 | Na 13 | 0.0108 0.0169 0.0000 | 0.14 | 1.562 | 17 |
| 13 | Na 13 | 0.0000 0.0000 0.0200 | 0.63 | 0.965 | 16 |
| 14 | In 17 | 0.0108 −0.0169 0.0000 | −0.00 | 3.057 | 14 |
| 15 | In 17 | 0.0108 0.0169 0.0000 | 0.82 | 3.391 | 12 |
| 16 | In 17 | 0.0000 0.0000 0.0200 | 0.99 | 3.660 | 15 |
| 17 | In 21 | 0.0108 −0.0169 0.0000 | −0.51 | 1.453 | 16 |
| 18 | In 21 | 0.0108 0.0169 0.0000 | 1.17 | 3.946 | 18 |
| 19 | In 21 | 0.0000 0.0000 0.0200 | 0.76 | 2.689 | 16 |
| 20 | Na 1 | −0.0108 0.0169 0.0000 | 0.31 | 2.301 | 17 |
| 21 | Na 3 | −0.0108 0.0169 0.0000 | 0.21 | 1.805 | 10 |
| 22 | Na 5 | −0.0108 0.0169 0.0000 | 0.22 | 1.199 | 16 |
| 23 | Na 5 | −0.0108 −0.0169 0.0000 | 0.19 | 1.083 | 14 |
| 24 | Na 5 | 0.0000 0.0000 −0.0200 | 0.28 | 1.063 | 15 |
| 25 | Na 9 | −0.0108 0.0169 0.0000 | 0.71 | 1.510 | 15 |
| 26 | Na 9 | −0.0108 −0.0169 0.0000 | 0.32 | 2.050 | 15 |
| 27 | Na 9 | 0.0000 0.0000 −0.0200 | 0.28 | 1.939 | 17 |
| 28 | Na 13 | −0.0108 0.0169 0.0000 | −0.19 | 1.110 | 16 |
| 29 | Na 13 | −0.0108 −0.0169 0.0000 | 0.56 | 1.188 | 12 |
| 30 | Na 13 | 0.0000 0.0000 −0.0200 | −0.02 | 1.333 | 15 |
| 31 | In 17 | −0.0108 0.0169 0.0000 | 1.23 | 3.001 | 17 |
| 32 | In 17 | −0.0108 −0.0169 0.0000 | 0.55 | 3.383 | 13 |
| 33 | In 17 | 0.0000 0.0000 −0.0200 | 0.51 | 3.774 | 15 |
| 34 | In 21 | −0.0108 0.0169 0.0000 | 1.11 | 1.466 | 16 |
| 35 | In 21 | −0.0108 −0.0169 0.0000 | 0.41 | 3.990 | 12 |
| 36 | In 21 | 0.0000 0.0000 −0.0200 | 0.33 | 2.686 | 15 |
| 37 | Na 1 | 0.0000 0.0000 −0.0200 | 0.12 | 1.017 | 16 |
| 38 | Na 3 | 0.0000 0.0000 −0.0200 | 0.28 | 1.502 | 16 |

## The run that the report quotes

```
DAV:   9    -0.234364924127E+03    0.13801E-03   -0.11991E-05  7496   0.390E-02    0.245E-03
DAV:  10    -0.234364930023E+03   -0.58960E-05   -0.83724E-07  5208   0.287E-02    0.200E-03
DAV:  11    -0.234364901050E+03    0.28973E-04   -0.17810E-06  6120   0.297E-02    0.787E-04
DAV:  12    -0.234364888441E+03    0.12609E-04   -0.47004E-07  4952   0.189E-02    0.779E-04
DAV:  13    -0.234364894863E+03   -0.64223E-05   -0.43476E-07  4656   0.141E-02    0.840E-04
DAV:  14    -0.234364893029E+03    0.18347E-05   -0.34044E-07  4512   0.182E-02    0.255E-04
DAV:  15    -0.234364892959E+03    0.69267E-07   -0.32398E-07  4416   0.110E-02
   1 F= -.23436489E+03 E0= -.23435682E+03  d E =-.161490E-01
```

```
  FREE ENERGIE OF THE ION-ELECTRON SYSTEM (eV)
  ---------------------------------------------------
  free  energy   TOTEN  =      -234.36489296 eV

  energy  without entropy=     -234.34874396  energy(sigma->0) =     -234.35681846
 POSITION                                       TOTAL-FORCE (eV/Angst)
 -----------------------------------------------------------------------------------
      4.33818      5.88805      8.72870        -0.000194      0.017172     -0.001976
      4.33818     -5.88805      2.90957         0.000086     -0.013083     -0.000549
      5.11356      0.00000      0.00000        -0.008344      0.005478     -0.002810
      3.56280     -0.00000      5.81913         0.007341      0.000722      0.000184
      6.03779      2.69074      1.97754        -0.007925      0.002832      0.006895
      2.63857     -2.69074      7.79667         0.010551      0.000034      0.005152
      6.03779     -2.69074      9.66073        -0.010107     -0.001327     -0.007209
      2.63857      2.69074      3.84159         0.008846      0.002146     -0.006257
      2.36440     -1.66294     11.15906         0.005519     -0.020659     -0.009852
      6.31196      1.66294      5.33993        -0.010537      0.015686     -0.008954
      2.36440      1.66294      0.47921         0.014743      0.019223      0.003905
      6.31196     -1.66294      6.29834        -0.009609     -0.015506      0.008659
      3.57920     -4.95904     10.69042        -0.005258      0.019090     -0.021718
      5.09716      4.95904      4.87129         0.004020     -0.019378     -0.021678
      3.57920      4.95904      0.94784        -0.002087     -0.022697      0.016660
      5.09716     -4.95904      6.76698         0.005097      0.018046      0.021141
      4.70177      2.88840     10.18826         0.027395     -0.006770      0.058087
      3.97459     -2.88840      4.38913        -0.022287      0.026595     -0.018486
      4.70177     -2.88840      1.43001         0.022138      0.023979      0.016083
      3.97459      2.88840      7.24914        -0.031451     -0.023575     -0.021144
      5.85565     -0.67591      3.20758         0.017808     -0.040722     -0.013367
      2.82071      0.67591      9.02671        -0.027968      0.030759     -0.015447
      5.85565      0.67591      8.43069         0.030183      0.022773      0.001297
      2.82071     -0.67591      2.61156        -0.017961     -0.040817      0.011385
 -----------------------------------------------------------------------------------
    total drift:                                0.000382      0.000285     -0.000191
```

## Frequencies at the wave vectors that the supercell holds, in THz

Further known sources of error: the form of the fit or interpolation.
